# Tests for magnetic moments: Rb3Li2Tl2Ag2Sb9O27

The nominal charges in Rb3Li2Tl2Ag2Sb9O27 are Rb +1, Li +1, Tl +1, Ag +1, Sb +5 and O -2.

Our DFT code, spin-polarised r²SCAN, polymorph S10, seeded moments: parallel (some lines and columns)
Crystal: 45 atoms, lattice volume = 655.835 Å³
Starting moments: Σ|m| = 45 μB on 45 of 45 sites
SCF iter   1: F=-122184.892058 eV  dr2=5.40e1  M=0.000 μB ∫|m|=6.165 μB
SCF iter   2: F=-122199.536569 eV  dr2=2.34e1  M=0.000 μB ∫|m|=4.385 μB
SCF iter  10: F=-122208.952336 eV  dr2=5.99e-5  M=0.000 μB ∫|m|=0.162 μB
SCF iter  18: F=-122208.953041 eV  dr2=4.23e-10  M=0.000 μB ∫|m|=0.000 μB
SCF converged after 18 iterations
Magnetization: 0.0000 μB (197.0000 up, 197.0000 down)
Absolute magnetization: 0.0001 μB (∫|ρ↑−ρ↓|, with the PAW one-centre terms)
E sigma→0 (E₀):  -122208.953041 eV

Our DFT code, spin-polarised r²SCAN, polymorph S10, seeded moments: opposed 1 (some lines and columns)
Crystal: 45 atoms, lattice volume = 655.835 Å³
Starting moments: Σ|m| = 45 μB on 45 of 45 sites
SCF iter   1: F=-122183.500158 eV  dr2=5.40e1  M=0.000 μB ∫|m|=7.622 μB
SCF iter   2: F=-122198.874954 eV  dr2=2.33e1  M=0.000 μB ∫|m|=6.024 μB
SCF iter  10: F=-122208.951940 eV  dr2=6.63e-5  M=0.000 μB ∫|m|=0.190 μB
SCF iter  19: F=-122208.953041 eV  dr2=2.13e-10  M=0.000 μB ∫|m|=0.000 μB
SCF converged after 19 iterations
Magnetization: 0.0000 μB (197.0000 up, 197.0000 down)
Absolute magnetization: 0.0000 μB (∫|ρ↑−ρ↓|, with the PAW one-centre terms)
E sigma→0 (E₀):  -122208.953041 eV

Our DFT code, spin-polarised r²SCAN, polymorph S10, seeded moments: opposed 2 (some lines and columns)
Crystal: 45 atoms, lattice volume = 655.835 Å³
Starting moments: Σ|m| = 45 μB on 45 of 45 sites
SCF iter   1: F=-122183.755912 eV  dr2=5.39e1  M=0.000 μB ∫|m|=7.313 μB
SCF iter   2: F=-122198.952385 eV  dr2=2.34e1  M=0.000 μB ∫|m|=5.730 μB
SCF iter  10: F=-122208.951903 eV  dr2=6.51e-5  M=0.000 μB ∫|m|=0.190 μB
SCF iter  19: F=-122208.953041 eV  dr2=2.18e-10  M=0.000 μB ∫|m|=0.000 μB
SCF converged after 19 iterations
Magnetization: 0.0000 μB (197.0000 up, 197.0000 down)
Absolute magnetization: 0.0000 μB (∫|ρ↑−ρ↓|, with the PAW one-centre terms)
E sigma→0 (E₀):  -122208.953041 eV

Our DFT code, spin-polarised r²SCAN, polymorph S11, seeded moments: parallel (some lines and columns)
Crystal: 45 atoms, lattice volume = 656.025 Å³
Starting moments: Σ|m| = 45 μB on 45 of 45 sites
SCF iter   1: F=-122185.652920 eV  dr2=5.29e1  M=0.001 μB ∫|m|=6.152 μB
SCF iter   2: F=-122199.750210 eV  dr2=2.31e1  M=0.000 μB ∫|m|=4.379 μB
SCF iter  10: F=-122208.954798 eV  dr2=5.13e-5  M=0.000 μB ∫|m|=0.148 μB
SCF iter  18: F=-122208.955386 eV  dr2=3.11e-10  M=0.000 μB ∫|m|=0.000 μB
SCF converged after 18 iterations
Magnetization: 0.0000 μB (197.0000 up, 197.0000 down)
Absolute magnetization: 0.0001 μB (∫|ρ↑−ρ↓|, with the PAW one-centre terms)
E sigma→0 (E₀):  -122208.955386 eV

Our DFT code, spin-polarised r²SCAN, polymorph S11, seeded moments: opposed 1 (some lines and columns)
Crystal: 45 atoms, lattice volume = 656.025 Å³
Starting moments: Σ|m| = 45 μB on 45 of 45 sites
SCF iter   1: F=-122184.383703 eV  dr2=5.28e1  M=0.000 μB ∫|m|=7.631 μB
SCF iter   2: F=-122199.067294 eV  dr2=2.30e1  M=0.000 μB ∫|m|=6.022 μB
SCF iter  10: F=-122208.954534 eV  dr2=5.50e-5  M=0.000 μB ∫|m|=0.166 μB
SCF iter  19: F=-122208.955386 eV  dr2=1.75e-10  M=0.000 μB ∫|m|=0.000 μB
SCF converged after 19 iterations
Magnetization: 0.0000 μB (197.0000 up, 197.0000 down)
Absolute magnetization: 0.0000 μB (∫|ρ↑−ρ↓|, with the PAW one-centre terms)
E sigma→0 (E₀):  -122208.955386 eV

Our DFT code, spin-polarised r²SCAN, polymorph S11, seeded moments: opposed 2 (some lines and columns)
Crystal: 45 atoms, lattice volume = 656.025 Å³
Starting moments: Σ|m| = 45 μB on 45 of 45 sites
SCF iter   1: F=-122184.560749 eV  dr2=5.27e1  M=0.000 μB ∫|m|=7.461 μB
SCF iter   2: F=-122199.145643 eV  dr2=2.30e1  M=0.000 μB ∫|m|=5.853 μB
SCF iter  10: F=-122208.954541 eV  dr2=5.13e-5  M=0.000 μB ∫|m|=0.164 μB
SCF iter  19: F=-122208.955386 eV  dr2=1.77e-10  M=0.000 μB ∫|m|=0.000 μB
SCF converged after 19 iterations
Magnetization: 0.0000 μB (197.0000 up, 197.0000 down)
Absolute magnetization: 0.0000 μB (∫|ρ↑−ρ↓|, with the PAW one-centre terms)
E sigma→0 (E₀):  -122208.955386 eV

Our DFT code, spin-polarised r²SCAN, polymorph S15, seeded moments: parallel (some lines and columns)
Crystal: 45 atoms, lattice volume = 656.962 Å³
Starting moments: Σ|m| = 45 μB on 45 of 45 sites
SCF iter   1: F=-122185.085474 eV  dr2=5.35e1  M=0.061 μB ∫|m|=6.168 μB
SCF iter   2: F=-122199.657894 eV  dr2=2.32e1  M=0.000 μB ∫|m|=4.386 μB
SCF iter  10: F=-122208.936630 eV  dr2=5.67e-5  M=0.000 μB ∫|m|=0.167 μB
SCF iter  18: F=-122208.937376 eV  dr2=4.01e-10  M=0.000 μB ∫|m|=0.000 μB
SCF converged after 18 iterations
Magnetization: 0.0000 μB (197.0000 up, 197.0000 down)
Absolute magnetization: 0.0001 μB (∫|ρ↑−ρ↓|, with the PAW one-centre terms)
E sigma→0 (E₀):  -122208.937376 eV

Our DFT code, spin-polarised r²SCAN, polymorph S15, seeded moments: opposed 1 (some lines and columns)
Crystal: 45 atoms, lattice volume = 656.962 Å³
Starting moments: Σ|m| = 45 μB on 45 of 45 sites
SCF iter   1: F=-122184.054025 eV  dr2=5.33e1  M=0.000 μB ∫|m|=7.591 μB
SCF iter   2: F=-122198.966047 eV  dr2=2.31e1  M=0.000 μB ∫|m|=5.980 μB
SCF iter  10: F=-122208.936526 eV  dr2=6.69e-5  M=0.000 μB ∫|m|=0.165 μB
SCF iter  19: F=-122208.937376 eV  dr2=1.63e-10  M=0.000 μB ∫|m|=0.000 μB
SCF converged after 19 iterations
Magnetization: 0.0000 μB (197.0000 up, 197.0000 down)
Absolute magnetization: 0.0000 μB (∫|ρ↑−ρ↓|, with the PAW one-centre terms)
E sigma→0 (E₀):  -122208.937376 eV

Our DFT code, spin-polarised r²SCAN, polymorph S15, seeded moments: opposed 2 (some lines and columns)
Crystal: 45 atoms, lattice volume = 656.962 Å³
Starting moments: Σ|m| = 45 μB on 45 of 45 sites
SCF iter   1: F=-122184.028173 eV  dr2=5.33e1  M=0.000 μB ∫|m|=7.475 μB
SCF iter   2: F=-122198.994754 eV  dr2=2.31e1  M=0.000 μB ∫|m|=5.890 μB
SCF iter  10: F=-122208.936353 eV  dr2=7.45e-5  M=0.000 μB ∫|m|=0.182 μB
SCF iter  19: F=-122208.937376 eV  dr2=1.56e-10  M=0.000 μB ∫|m|=0.000 μB
SCF converged after 19 iterations
Magnetization: 0.0000 μB (197.0000 up, 197.0000 down)
Absolute magnetization: 0.0000 μB (∫|ρ↑−ρ↓|, with the PAW one-centre terms)
E sigma→0 (E₀):  -122208.937376 eV

Our DFT code, spin-polarised r²SCAN, polymorph S16, seeded moments: parallel (some lines and columns)
Crystal: 45 atoms, lattice volume = 657.206 Å³
Starting moments: Σ|m| = 45 μB on 45 of 45 sites
SCF iter   1: F=-122185.392522 eV  dr2=5.33e1  M=0.003 μB ∫|m|=6.166 μB
SCF iter   2: F=-122199.652423 eV  dr2=2.32e1  M=0.000 μB ∫|m|=4.385 μB
SCF iter  10: F=-122208.934688 eV  dr2=5.62e-5  M=0.000 μB ∫|m|=0.147 μB
SCF iter  18: F=-122208.935267 eV  dr2=3.52e-10  M=0.000 μB ∫|m|=0.000 μB
SCF converged after 18 iterations
Magnetization: 0.0000 μB (197.0000 up, 197.0000 down)
Absolute magnetization: 0.0001 μB (∫|ρ↑−ρ↓|, with the PAW one-centre terms)
E sigma→0 (E₀):  -122208.935267 eV

Our DFT code, spin-polarised r²SCAN, polymorph S16, seeded moments: opposed 1 (some lines and columns)
Crystal: 45 atoms, lattice volume = 657.206 Å³
Starting moments: Σ|m| = 45 μB on 45 of 45 sites
SCF iter   1: F=-122183.961913 eV  dr2=5.34e1  M=0.000 μB ∫|m|=7.720 μB
SCF iter   2: F=-122198.961191 eV  dr2=2.32e1  M=0.000 μB ∫|m|=6.083 μB
SCF iter  10: F=-122208.934376 eV  dr2=6.92e-5  M=0.000 μB ∫|m|=0.169 μB
SCF iter  19: F=-122208.935267 eV  dr2=2.00e-10  M=0.000 μB ∫|m|=0.000 μB
SCF converged after 19 iterations
Magnetization: 0.0000 μB (197.0000 up, 197.0000 down)
Absolute magnetization: 0.0000 μB (∫|ρ↑−ρ↓|, with the PAW one-centre terms)
E sigma→0 (E₀):  -122208.935267 eV

Our DFT code, spin-polarised r²SCAN, polymorph S16, seeded moments: opposed 2 (some lines and columns)
Crystal: 45 atoms, lattice volume = 657.206 Å³
Starting moments: Σ|m| = 45 μB on 45 of 45 sites
SCF iter   1: F=-122184.208721 eV  dr2=5.32e1  M=0.000 μB ∫|m|=7.535 μB
SCF iter   2: F=-122199.022185 eV  dr2=2.32e1  M=0.000 μB ∫|m|=5.890 μB
SCF iter  10: F=-122208.934567 eV  dr2=6.11e-5  M=0.000 μB ∫|m|=0.146 μB
SCF iter  19: F=-122208.935267 eV  dr2=1.93e-10  M=0.000 μB ∫|m|=0.000 μB
SCF converged after 19 iterations
Magnetization: 0.0000 μB (197.0000 up, 197.0000 down)
Absolute magnetization: 0.0000 μB (∫|ρ↑−ρ↓|, with the PAW one-centre terms)
E sigma→0 (E₀):  -122208.935267 eV

Our DFT code, spin-polarised r²SCAN, polymorph S23, seeded moments: parallel (some lines and columns)
Crystal: 45 atoms, lattice volume = 623.464 Å³
Starting moments: Σ|m| = 45 μB on 45 of 45 sites
SCF iter   1: F=-122183.152730 eV  dr2=5.60e1  M=0.035 μB ∫|m|=6.161 μB
SCF iter   2: F=-122198.340537 eV  dr2=2.48e1  M=0.000 μB ∫|m|=4.367 μB
SCF iter  10: F=-122208.710416 eV  dr2=4.77e-5  M=0.000 μB ∫|m|=0.159 μB
SCF iter  19: F=-122208.711102 eV  dr2=1.22e-10  M=0.000 μB ∫|m|=0.000 μB
SCF converged after 19 iterations
Magnetization: 0.0000 μB (197.0000 up, 197.0000 down)
Absolute magnetization: 0.0000 μB (∫|ρ↑−ρ↓|, with the PAW one-centre terms)
E sigma→0 (E₀):  -122208.711102 eV

Our DFT code, spin-polarised r²SCAN, polymorph S23, seeded moments: opposed 1 (some lines and columns)
Crystal: 45 atoms, lattice volume = 623.464 Å³
Starting moments: Σ|m| = 45 μB on 45 of 45 sites
SCF iter   1: F=-122181.949406 eV  dr2=5.60e1  M=0.000 μB ∫|m|=7.608 μB
SCF iter   2: F=-122197.697721 eV  dr2=2.47e1  M=0.000 μB ∫|m|=5.954 μB
SCF iter  10: F=-122208.710168 eV  dr2=5.41e-5  M=0.000 μB ∫|m|=0.171 μB
SCF iter  19: F=-122208.711102 eV  dr2=2.91e-10  M=0.000 μB ∫|m|=0.000 μB
SCF converged after 19 iterations
Magnetization: 0.0000 μB (197.0000 up, 197.0000 down)
Absolute magnetization: 0.0000 μB (∫|ρ↑−ρ↓|, with the PAW one-centre terms)
E sigma→0 (E₀):  -122208.711102 eV

Our DFT code, spin-polarised r²SCAN, polymorph S23, seeded moments: opposed 2 (some lines and columns)
Crystal: 45 atoms, lattice volume = 623.464 Å³
Starting moments: Σ|m| = 45 μB on 45 of 45 sites
SCF iter   1: F=-122182.037550 eV  dr2=5.59e1  M=0.000 μB ∫|m|=7.330 μB
SCF iter   2: F=-122197.725491 eV  dr2=2.47e1  M=0.000 μB ∫|m|=5.762 μB
SCF iter  10: F=-122208.710160 eV  dr2=5.23e-5  M=0.000 μB ∫|m|=0.173 μB
SCF iter  19: F=-122208.711102 eV  dr2=2.76e-10  M=0.000 μB ∫|m|=0.000 μB
SCF converged after 19 iterations
Magnetization: 0.0000 μB (197.0000 up, 197.0000 down)
Absolute magnetization: 0.0000 μB (∫|ρ↑−ρ↓|, with the PAW one-centre terms)
E sigma→0 (E₀):  -122208.711102 eV

Our DFT code, spin-polarised r²SCAN, polymorph S29, seeded moments: parallel (some lines and columns)
Crystal: 45 atoms, lattice volume = 624.343 Å³
Starting moments: Σ|m| = 45 μB on 45 of 45 sites
SCF iter   1: F=-122183.149919 eV  dr2=5.61e1  M=0.009 μB ∫|m|=6.166 μB
SCF iter   2: F=-122198.272627 eV  dr2=2.49e1  M=0.000 μB ∫|m|=4.370 μB
SCF iter  10: F=-122208.707827 eV  dr2=4.73e-5  M=0.000 μB ∫|m|=0.152 μB
SCF iter  19: F=-122208.708448 eV  dr2=1.23e-10  M=0.000 μB ∫|m|=0.000 μB
SCF converged after 19 iterations
Magnetization: 0.0000 μB (197.0000 up, 197.0000 down)
Absolute magnetization: 0.0000 μB (∫|ρ↑−ρ↓|, with the PAW one-centre terms)
E sigma→0 (E₀):  -122208.708448 eV

Our DFT code, spin-polarised r²SCAN, polymorph S29, seeded moments: opposed 1 (some lines and columns)
Crystal: 45 atoms, lattice volume = 624.343 Å³
Starting moments: Σ|m| = 45 μB on 45 of 45 sites
SCF iter   1: F=-122181.802413 eV  dr2=5.62e1  M=0.000 μB ∫|m|=7.617 μB
SCF iter   2: F=-122197.643332 eV  dr2=2.48e1  M=0.000 μB ∫|m|=5.962 μB
SCF iter  10: F=-122208.707516 eV  dr2=5.49e-5  M=0.000 μB ∫|m|=0.171 μB
SCF iter  19: F=-122208.708448 eV  dr2=2.98e-10  M=0.000 μB ∫|m|=0.000 μB
SCF converged after 19 iterations
Magnetization: 0.0000 μB (197.0000 up, 197.0000 down)
Absolute magnetization: 0.0000 μB (∫|ρ↑−ρ↓|, with the PAW one-centre terms)
E sigma→0 (E₀):  -122208.708448 eV

Our DFT code, spin-polarised r²SCAN, polymorph S29, seeded moments: opposed 2 (some lines and columns)
Crystal: 45 atoms, lattice volume = 624.343 Å³
Starting moments: Σ|m| = 45 μB on 45 of 45 sites
SCF iter   1: F=-122181.896187 eV  dr2=5.61e1  M=0.000 μB ∫|m|=7.346 μB
SCF iter   2: F=-122197.673677 eV  dr2=2.48e1  M=0.000 μB ∫|m|=5.750 μB
SCF iter  10: F=-122208.707464 eV  dr2=5.89e-5  M=0.000 μB ∫|m|=0.175 μB
SCF iter  19: F=-122208.708448 eV  dr2=2.69e-10  M=0.000 μB ∫|m|=0.000 μB
SCF converged after 19 iterations
Magnetization: 0.0000 μB (197.0000 up, 197.0000 down)
Absolute magnetization: 0.0000 μB (∫|ρ↑−ρ↓|, with the PAW one-centre terms)
E sigma→0 (E₀):  -122208.708448 eV

Our DFT code, spin-polarised r²SCAN, polymorph S3, seeded moments: parallel (some lines and columns)
Crystal: 45 atoms, lattice volume = 647.919 Å³
Starting moments: Σ|m| = 45 μB on 45 of 45 sites
SCF iter   1: F=-122184.065421 eV  dr2=5.54e1  M=0.000 μB ∫|m|=6.141 μB
SCF iter   2: F=-122199.138105 eV  dr2=2.41e1  M=0.000 μB ∫|m|=4.358 μB
SCF iter  10: F=-122208.940450 eV  dr2=6.94e-5  M=0.000 μB ∫|m|=0.155 μB
SCF iter  19: F=-122208.941109 eV  dr2=9.27e-11  M=0.000 μB ∫|m|=0.000 μB
SCF converged after 19 iterations
Magnetization: 0.0000 μB (197.0000 up, 197.0000 down)
Absolute magnetization: 0.0000 μB (∫|ρ↑−ρ↓|, with the PAW one-centre terms)
E sigma→0 (E₀):  -122208.941109 eV

Our DFT code, spin-polarised r²SCAN, polymorph S3, seeded moments: opposed 1 (some lines and columns)
Crystal: 45 atoms, lattice volume = 647.919 Å³
Starting moments: Σ|m| = 45 μB on 45 of 45 sites
SCF iter   1: F=-122182.764505 eV  dr2=5.53e1  M=0.000 μB ∫|m|=7.614 μB
SCF iter   2: F=-122198.481782 eV  dr2=2.40e1  M=0.000 μB ∫|m|=5.978 μB
SCF iter  10: F=-122208.940117 eV  dr2=7.27e-5  M=0.000 μB ∫|m|=0.177 μB
SCF iter  19: F=-122208.941109 eV  dr2=3.37e-10  M=0.000 μB ∫|m|=0.000 μB
SCF converged after 19 iterations
Magnetization: 0.0000 μB (197.0000 up, 197.0000 down)
Absolute magnetization: 0.0000 μB (∫|ρ↑−ρ↓|, with the PAW one-centre terms)
E sigma→0 (E₀):  -122208.941109 eV

Our DFT code, spin-polarised r²SCAN, polymorph S3, seeded moments: opposed 2 (some lines and columns)
Crystal: 45 atoms, lattice volume = 647.919 Å³
Starting moments: Σ|m| = 45 μB on 45 of 45 sites
SCF iter   1: F=-122182.786628 eV  dr2=5.54e1  M=0.000 μB ∫|m|=7.265 μB
SCF iter   2: F=-122198.541612 eV  dr2=2.40e1  M=0.000 μB ∫|m|=5.678 μB
SCF iter  10: F=-122208.940120 eV  dr2=7.41e-5  M=0.000 μB ∫|m|=0.176 μB
SCF iter  19: F=-122208.941109 eV  dr2=3.29e-10  M=0.000 μB ∫|m|=0.000 μB
SCF converged after 19 iterations
Magnetization: 0.0000 μB (197.0000 up, 197.0000 down)
Absolute magnetization: 0.0000 μB (∫|ρ↑−ρ↓|, with the PAW one-centre terms)
E sigma→0 (E₀):  -122208.941109 eV

Our DFT code, spin-polarised r²SCAN, polymorph S6, seeded moments: parallel (some lines and columns)
Crystal: 45 atoms, lattice volume = 656.017 Å³
Starting moments: Σ|m| = 45 μB on 45 of 45 sites
SCF iter   1: F=-122185.614080 eV  dr2=5.30e1  M=0.000 μB ∫|m|=6.150 μB
SCF iter   2: F=-122199.722934 eV  dr2=2.31e1  M=0.000 μB ∫|m|=4.378 μB
SCF iter  10: F=-122208.956670 eV  dr2=4.99e-5  M=0.000 μB ∫|m|=0.146 μB
SCF iter  18: F=-122208.957242 eV  dr2=3.13e-10  M=0.000 μB ∫|m|=0.000 μB
SCF converged after 18 iterations
Magnetization: 0.0000 μB (197.0000 up, 197.0000 down)
Absolute magnetization: 0.0001 μB (∫|ρ↑−ρ↓|, with the PAW one-centre terms)
E sigma→0 (E₀):  -122208.957242 eV

Our DFT code, spin-polarised r²SCAN, polymorph S6, seeded moments: opposed 1 (some lines and columns)
Crystal: 45 atoms, lattice volume = 656.017 Å³
Starting moments: Σ|m| = 45 μB on 45 of 45 sites
SCF iter   1: F=-122184.267068 eV  dr2=5.30e1  M=0.000 μB ∫|m|=7.617 μB
SCF iter   2: F=-122199.045669 eV  dr2=2.31e1  M=0.000 μB ∫|m|=6.007 μB
SCF iter  10: F=-122208.956385 eV  dr2=5.67e-5  M=0.000 μB ∫|m|=0.167 μB
SCF iter  19: F=-122208.957242 eV  dr2=1.71e-10  M=0.000 μB ∫|m|=0.000 μB
SCF converged after 19 iterations
Magnetization: 0.0000 μB (197.0000 up, 197.0000 down)
Absolute magnetization: 0.0000 μB (∫|ρ↑−ρ↓|, with the PAW one-centre terms)
E sigma→0 (E₀):  -122208.957242 eV

Our DFT code, spin-polarised r²SCAN, polymorph S6, seeded moments: opposed 2 (some lines and columns)
Crystal: 45 atoms, lattice volume = 656.017 Å³
Starting moments: Σ|m| = 45 μB on 45 of 45 sites
SCF iter   1: F=-122184.469995 eV  dr2=5.29e1  M=0.000 μB ∫|m|=7.400 μB
SCF iter   2: F=-122199.119424 eV  dr2=2.31e1  M=0.000 μB ∫|m|=5.789 μB
SCF iter  10: F=-122208.956563 eV  dr2=4.74e-5  M=0.000 μB ∫|m|=0.144 μB
SCF iter  19: F=-122208.957242 eV  dr2=1.76e-10  M=0.000 μB ∫|m|=0.000 μB
SCF converged after 19 iterations
Magnetization: 0.0000 μB (197.0000 up, 197.0000 down)
Absolute magnetization: 0.0000 μB (∫|ρ↑−ρ↓|, with the PAW one-centre terms)
E sigma→0 (E₀):  -122208.957242 eV

Our DFT code, spin-polarised r²SCAN, polymorph S7, seeded moments: parallel (some lines and columns)
Crystal: 45 atoms, lattice volume = 656.711 Å³
Starting moments: Σ|m| = 45 μB on 45 of 45 sites
SCF iter   1: F=-122185.333176 eV  dr2=5.34e1  M=0.003 μB ∫|m|=6.163 μB
SCF iter   2: F=-122199.651681 eV  dr2=2.32e1  M=0.000 μB ∫|m|=4.384 μB
SCF iter  10: F=-122208.953943 eV  dr2=5.03e-5  M=0.000 μB ∫|m|=0.144 μB
SCF iter  18: F=-122208.954499 eV  dr2=3.29e-10  M=0.000 μB ∫|m|=0.000 μB
SCF converged after 18 iterations
Magnetization: 0.0000 μB (197.0000 up, 197.0000 down)
Absolute magnetization: 0.0001 μB (∫|ρ↑−ρ↓|, with the PAW one-centre terms)
E sigma→0 (E₀):  -122208.954499 eV

Our DFT code, spin-polarised r²SCAN, polymorph S7, seeded moments: opposed 1 (some lines and columns)
Crystal: 45 atoms, lattice volume = 656.711 Å³
Starting moments: Σ|m| = 45 μB on 45 of 45 sites
SCF iter   1: F=-122183.908933 eV  dr2=5.34e1  M=0.000 μB ∫|m|=7.664 μB
SCF iter   2: F=-122198.964291 eV  dr2=2.32e1  M=0.000 μB ∫|m|=6.044 μB
SCF iter  10: F=-122208.953690 eV  dr2=5.41e-5  M=0.000 μB ∫|m|=0.159 μB
SCF iter  19: F=-122208.954499 eV  dr2=1.63e-10  M=0.000 μB ∫|m|=0.000 μB
SCF converged after 19 iterations
Magnetization: 0.0000 μB (197.0000 up, 197.0000 down)
Absolute magnetization: 0.0000 μB (∫|ρ↑−ρ↓|, with the PAW one-centre terms)
E sigma→0 (E₀):  -122208.954499 eV

Our DFT code, spin-polarised r²SCAN, polymorph S7, seeded moments: opposed 2 (some lines and columns)
Crystal: 45 atoms, lattice volume = 656.711 Å³
Starting moments: Σ|m| = 45 μB on 45 of 45 sites
SCF iter   1: F=-122184.143506 eV  dr2=5.33e1  M=0.000 μB ∫|m|=7.399 μB
SCF iter   2: F=-122199.048197 eV  dr2=2.32e1  M=0.000 μB ∫|m|=5.815 μB
SCF iter  10: F=-122208.953655 eV  dr2=6.27e-5  M=0.000 μB ∫|m|=0.162 μB
SCF iter  19: F=-122208.954499 eV  dr2=1.61e-10  M=0.000 μB ∫|m|=0.000 μB
SCF converged after 19 iterations
Magnetization: 0.0000 μB (197.0000 up, 197.0000 down)
Absolute magnetization: 0.0000 μB (∫|ρ↑−ρ↓|, with the PAW one-centre terms)
E sigma→0 (E₀):  -122208.954499 eV
